# A search for the first reaction for F3-1: Mn3VSb3O13

Its self-consistent runs, the preliminary ones and those for corrections included. Energies and band edges depend on the cutoff and k-points, and different programs and functionals share no zero
| Program | Functional | Cutoff (eV) | Cell | Å³/atom | k-points | Energy (eV) | Pressure (GPa) | Largest force (eV/Å) |
| --- | --- | --- | --- | --- | --- | --- | --- | --- |
| VASP | r2scan+rvv10 (spin) | 500 | Sb8O12 | 16.799 | 8 | −300.57748 |  | 0.0782 |
| VASP | r2scan+rvv10 | 600 | Sb8O12 | 16.336 | 6 | −300.61835 | 0.066 | 0.0153 |
| VASP | r2scan+rvv10 | 600 | Sb8O12 | 16.336 | 18 | −300.62714 | 0.069 | 0.0147 |
| VASP | r2scan+rvv10 (spin) | 500 | Mn1Sb1O4 | 11.385 | 20 | −75.43772 |  | 0.0082 |
| VASP | r2scan+rvv10 (spin) | 600 | Mn1Sb1O4 | 11.268 | 20 | −75.45444 | 0.085 | 0.0106 |
| VASP | r2scan+rvv10 (spin) | 600 | Mn1Sb1O4 | 11.268 | 76 | −75.45512 | 0.079 | 0.0096 |
| VASP | r2scan+rvv10 (spin) | 500 | Mn2Sb2O8 | 11.268 | 20 | −150.98537 |  | 0.0903 |
| VASP | r2scan+rvv10 (spin) | 500 | Mn1Sb1O4 | 11.268 | 33 | −75.44542 |  | 0.0258 |
| VASP | r2scan+rvv10 (spin) | 500 | Mn2Sb2O8 | 11.268 | 18 | −151.00180 |  | 0.0720 |
| VASP | r2scan+rvv10 (spin) | 500 | Mn2Sb2O8 | 11.268 | 24 | −151.01637 |  | 0.0949 |
| VASP | r2scan+rvv10 (spin) | 500 | Mn2Sb2O8 | 11.268 | 23 | −150.90159 |  | 0.0298 |
| VASP | r2scan+rvv10 (spin) | 600 | Mn2Sb2O8 | 11.268 | 48 | −151.03919 | −0.415 | 0.1113 |
| VASP | r2scan+rvv10 (spin) | 500 | Mn2V2O7 | 12.432 | 14 | −131.02337 |  | 0.3138 |
| VASP | r2scan+rvv10 (spin) | 600 | Mn2V2O7 | 12.250 | 14 | −131.12688 | 0.186 | 0.0120 |
| VASP | r2scan+rvv10 (spin) | 600 | Mn2V2O7 | 12.250 | 60 | −131.12570 | 0.052 | 0.0187 |
| VASP | r2scan+rvv10 (spin) | 500 | Mn2V2O7 | 12.250 | 24 | −131.06689 |  | 0.0190 |
| VASP | r2scan+rvv10 (spin) | 500 | Mn2V2O7 | 12.250 | 24 | −131.06689 |  | 0.0192 |
| VASP | r2scan+rvv10 (spin) | 500 | Mn2V2O7 | 12.250 | 24 | −131.00932 |  | 0.2142 |
| VASP | r2scan+rvv10 (spin) | 500 | Mn4V4O14 | 12.250 | 14 | −262.10076 |  | 0.1362 |
| VASP | r2scan+rvv10 (spin) | 500 | Mn2V2O7 | 12.250 | 28 | −131.06632 |  | 0.0201 |
| VASP | r2scan+rvv10 (spin) | 500 | Mn4V4O14 | 12.250 | 15 | −262.13388 |  | 0.0775 |
| VASP | r2scan+rvv10 (spin) | 500 | Mn4V4O14 | 12.250 | 28 | −262.04773 |  | 0.2030 |
| VASP | r2scan+rvv10 (spin) | 500 | Mn2V2O7 | 12.250 | 34 | −131.06693 |  | 0.0201 |
| VASP | r2scan+rvv10 (spin) | 600 | Mn2V2O7 | 12.250 | 46 | −131.12564 | 0.057 | 0.0187 |
| VASP | r2scan+rvv10 (spin) | 500 | Mn16O24 | 10.415 | 4 | −453.12808 |  | 4.1524 |
| VASP | r2scan+rvv10 (spin) | 600 | Mn16O24 | 10.373 | 4 | −480.54114 | −0.032 | 0.0268 |
| VASP | r2scan+rvv10 (spin) | 500 | Mn16O24 | 10.373 | 7 | −478.94513 |  | 0.3859 |
| VASP | r2scan+rvv10 (spin) | 500 | Mn16O24 | 10.373 | 7 | −480.37060 |  | 0.0351 |
| VASP | r2scan+rvv10 (spin) | 500 | Mn16O24 | 10.373 | 14 | −479.34909 |  | 0.3764 |
| VASP | r2scan+rvv10 (spin) | 600 | Mn16O24 | 10.337 | 10 | −479.95910 | 0.029 | 0.0285 |
| VASP | r2scan+rvv10 (spin) | 600 | Mn16O24 | 10.373 | 11 | −480.52869 | −0.046 | 0.0258 |
| VASP | r2scan+rvv10 (spin) | 600 | Mn16O24 | 10.337 | 21 | −479.95961 | 0.055 | 0.0287 |
| VASP | r2scan+rvv10 (spin) | 500 | Sb4O8 | 12.907 | 13 | −166.10136 |  | 0.0462 |
| VASP | r2scan+rvv10 | 600 | Sb4O8 | 12.715 | 12 | −166.12668 | −0.070 | 0.0112 |
| VASP | r2scan+rvv10 | 600 | Sb4O8 | 12.715 | 42 | −166.12363 | −0.074 | 0.0109 |
| VASP | r2scan+rvv10 (spin) | 500 | Mn2Sb2O8 | 10.915 | 9 | −150.97818 |  | 0.1347 |
| VASP | r2scan+rvv10 (spin) | 600 | Mn2Sb2O8 | 10.947 | 13 | −150.99201 | −0.103 | 0.0242 |
| VASP | r2scan+rvv10 (spin) | 500 | Mn2Sb2O8 | 10.947 | 18 | −150.56889 |  | 1.1502 |
| VASP | r2scan+rvv10 (spin) | 500 | Mn2Sb2O8 | 10.947 | 18 | −150.99429 |  | 0.0436 |
| VASP | r2scan+rvv10 (spin) | 500 | Mn4Sb4O16 | 10.947 | 18 | −301.52379 |  | 0.6060 |
| VASP | r2scan+rvv10 (spin) | 500 | Mn2Sb2O8 | 10.947 | 17 | −150.99310 |  | 0.0351 |
| VASP | r2scan+rvv10 (spin) | 600 | Mn2Sb2O8 | 10.815 | 13 | −150.86780 | 0.138 | 0.0282 |
| VASP | r2scan+rvv10 (spin) | 600 | Mn2Sb2O8 | 10.815 | 27 | −150.86870 | 0.131 | 0.0281 |
| VASP | r2scan+rvv10 (spin) | 600 | Mn2Sb2O8 | 10.947 | 40 | −151.00157 | −0.144 | 0.0221 |
| VASP | r2scan+rvv10 (spin) | 500 | V2Sb2O8 | 11.020 | 9 | −154.03402 |  | 0.2259 |
| VASP | r2scan+rvv10 (spin) | 600 | V2Sb2O8 | 10.955 | 13 | −154.05924 | 0.035 | 0.0255 |
| VASP | r2scan+rvv10 | 500 | V2Sb2O8 | 10.955 | 18 | −151.66959 |  | 0.8579 |
| VASP | r2scan+rvv10 (spin) | 500 | V2Sb2O8 | 10.955 | 18 | −154.03901 |  | 0.0237 |
| VASP | r2scan+rvv10 (spin) | 500 | V2Sb2O8 | 10.955 | 18 | −153.95929 |  | 0.1865 |
| VASP | r2scan+rvv10 (spin) | 500 | V4Sb4O16 | 10.955 | 18 | −307.96822 |  | 0.2200 |
| VASP | r2scan+rvv10 (spin) | 500 | V2Sb2O8 | 10.955 | 17 | −154.04298 |  | 0.0250 |
| VASP | r2scan+rvv10 (spin) | 600 | V2Sb2O8 | 10.955 | 40 | −154.05947 | −0.041 | 0.0223 |
| VASP | r2scan+rvv10 (spin) | 500 | Sb8O12 | 18.829 | 3 | −300.31482 |  | 0.0093 |
| VASP | r2scan+rvv10 | 600 | Sb8O12 | 17.179 | 3 | −300.48151 | −0.012 | 0.0021 |
| VASP | r2scan+rvv10 | 600 | Sb8O12 | 17.179 | 8 | −300.53162 | −0.084 | 0.0151 |
| VASP | r2scan+rvv10 | 600 | C1O2 | 650.000 | 1 | −25.19194 | −0.000 | 0.0065 |
| VASP | r2scan+rvv10 | 600 | C1O2 | 650.000 | 1 | −25.19194 | −0.000 | 0.0066 |
| VASP | r2scan+rvv10 (spin) | 500 | C4O8 | 17.268 | 4 | −101.83379 |  | 0.3835 |
| VASP | r2scan+rvv10 | 600 | C4O8 | 13.412 | 4 | −102.13509 | −0.075 | 0.0238 |
| VASP | r2scan+rvv10 | 600 | C4O8 | 13.446 | 4 | −102.13466 | −0.008 | 0.0006 |
| VASP | r2scan+rvv10 | 600 | C4O8 | 13.446 | 15 | −102.13500 | −0.185 | 0.0004 |
| VASP | r2scan+rvv10 (spin) | 500 | C4O8 | 14.733 | 6 | −102.00402 |  | 0.3249 |
| VASP | r2scan+rvv10 | 600 | C4O8 | 13.441 | 4 | −102.13432 | −0.039 | 0.0099 |
| VASP | r2scan+rvv10 | 600 | C4O8 | 13.441 | 15 | −102.13514 | −0.208 | 0.0097 |
| VASP | r2scan+rvv10 (spin) | 500 | C2O4 | 14.759 | 18 | −50.96311 |  | 0.3321 |
| VASP | r2scan+rvv10 | 600 | C2O4 | 13.429 | 15 | −51.01568 | −0.078 | 0.0307 |
| VASP | r2scan+rvv10 | 600 | C2O4 | 13.429 | 60 | −51.01582 | −0.232 | 0.0301 |
| VASP | r2scan+rvv10 (spin) | 500 | Mn2C2O6 | 10.236 | 13 | −104.18876 |  | 0.1853 |
| VASP | r2scan+rvv10 (spin) | 600 | Mn2C2O6 | 10.110 | 7 | −104.23451 | −0.016 | 0.0002 |
| VASP | r2scan+rvv10 (spin) | 500 | Mn2C2O6 | 10.110 | 10 | −104.24283 |  | 0.0667 |
| VASP | r2scan+rvv10 (spin) | 500 | Mn2C2O6 | 10.110 | 10 | −104.19689 |  | 0.0339 |
| VASP | r2scan+rvv10 (spin) | 500 | Mn4C4O12 | 10.110 | 16 | −208.44387 |  | 0.0815 |
| VASP | r2scan+rvv10 (spin) | 500 | Mn2C2O6 | 10.110 | 13 | −104.19651 |  | 0.0361 |
| VASP | r2scan+rvv10 (spin) | 500 | Mn4C4O12 | 10.110 | 16 | −208.45884 |  | 0.0773 |
| VASP | r2scan+rvv10 (spin) | 500 | Mn4C4O12 | 10.110 | 5 | −208.43880 |  | 0.0619 |
| VASP | r2scan+rvv10 (spin) | 600 | Mn2C2O6 | 10.110 | 28 | −104.28165 | −0.460 | 0.0304 |
| VASP | r2scan+rvv10 (spin) | 500 | V4Sb2O12 | 10.528 | 9 | −224.87856 |  | 0.2092 |
| VASP | r2scan+rvv10 (spin) | 600 | V4Sb2O12 | 10.492 | 12 | −224.97390 | −0.068 | 0.0259 |
| VASP | r2scan+rvv10 | 500 | V4Sb2O12 | 10.492 | 15 | −221.99302 |  | 0.6676 |
| VASP | r2scan+rvv10 (spin) | 500 | V4Sb2O12 | 10.492 | 15 | −224.90141 |  | 0.0548 |
| VASP | r2scan+rvv10 (spin) | 500 | V4Sb2O12 | 10.492 | 15 | −224.71188 |  | 0.3414 |
| VASP | r2scan+rvv10 (spin) | 500 | V4Sb2O12 | 10.492 | 15 | −224.87965 |  | 0.2499 |
| VASP | r2scan+rvv10 (spin) | 500 | V8Sb4O24 | 10.492 | 14 | −449.60828 |  | 0.1719 |
| VASP | r2scan+rvv10 (spin) | 600 | V4Sb2O12 | 10.489 | 12 | −224.96831 | 0.025 | 0.0093 |
| VASP | r2scan+rvv10 (spin) | 600 | V4Sb2O12 | 10.489 | 32 | −224.97182 | −0.031 | 0.0118 |
